# Tests for magnetic moments: Mg3TeI10

The nominal charges in Mg3TeI10 are Mg +2, Te +4 and I -1.

Our DFT code, spin-polarised r²SCAN, polymorph S7, seeded moments: parallel (some lines and columns)
Crystal: 28 atoms, lattice volume = 1041.626 Å³
Starting moments: Σ|m| = 28 μB on 28 of 28 sites
SCF iter   1: F=-176113.479605 eV  dr2=2.90e1  M=0.000 μB ∫|m|=1.054 μB
SCF iter   2: F=-176126.909023 eV  dr2=8.53e0  M=0.000 μB ∫|m|=0.858 μB
SCF iter   9: F=-176131.748307 eV  dr2=9.70e-5  M=0.000 μB ∫|m|=0.030 μB
SCF iter  16: F=-176131.748369 eV  dr2=7.89e-10  M=0.000 μB ∫|m|=0.000 μB
SCF converged after 16 iterations
Magnetization: 0.0000 μB (216.0000 up, 216.0000 down)
Absolute magnetization: 0.0001 μB (∫|ρ↑−ρ↓|, with the PAW one-centre terms)
E sigma→0 (E₀):  -176131.748369 eV

Our DFT code, spin-polarised r²SCAN, polymorph S7, seeded moments: opposed 1 (some lines and columns)
Crystal: 28 atoms, lattice volume = 1041.626 Å³
Starting moments: Σ|m| = 28 μB on 28 of 28 sites
SCF iter   1: F=-176113.158942 eV  dr2=2.92e1  M=0.000 μB ∫|m|=1.995 μB
SCF iter   2: F=-176126.892996 eV  dr2=8.43e0  M=0.000 μB ∫|m|=1.692 μB
SCF iter  10: F=-176131.748053 eV  dr2=1.36e-5  M=0.000 μB ∫|m|=0.093 μB
SCF iter  18: F=-176131.748369 eV  dr2=4.67e-11  M=0.000 μB ∫|m|=0.000 μB
SCF converged after 18 iterations
Magnetization: 0.0000 μB (216.0000 up, 216.0000 down)
Absolute magnetization: 0.0001 μB (∫|ρ↑−ρ↓|, with the PAW one-centre terms)
E sigma→0 (E₀):  -176131.748369 eV

Our DFT code, spin-polarised r²SCAN, polymorph S7, seeded moments: opposed 2 (some lines and columns)
Crystal: 28 atoms, lattice volume = 1041.626 Å³
Starting moments: Σ|m| = 28 μB on 28 of 28 sites
SCF iter   1: F=-176113.149567 eV  dr2=2.92e1  M=0.000 μB ∫|m|=1.774 μB
SCF iter   2: F=-176126.889575 eV  dr2=8.44e0  M=0.000 μB ∫|m|=1.501 μB
SCF iter  10: F=-176131.748093 eV  dr2=1.27e-5  M=0.000 μB ∫|m|=0.081 μB
SCF iter  18: F=-176131.748369 eV  dr2=4.09e-11  M=0.000 μB ∫|m|=0.000 μB
SCF converged after 18 iterations
Magnetization: 0.0000 μB (216.0000 up, 216.0000 down)
Absolute magnetization: 0.0001 μB (∫|ρ↑−ρ↓|, with the PAW one-centre terms)
E sigma→0 (E₀):  -176131.748369 eV

Our DFT code, spin-polarised r²SCAN, polymorph S2, seeded moments: parallel (some lines and columns)
Crystal: 28 atoms, lattice volume = 1036.892 Å³
Starting moments: Σ|m| = 28 μB on 28 of 28 sites
SCF iter   1: F=-176113.169370 eV  dr2=2.94e1  M=0.000 μB ∫|m|=1.054 μB
SCF iter   2: F=-176126.837864 eV  dr2=8.62e0  M=0.000 μB ∫|m|=0.857 μB
SCF iter   9: F=-176131.745977 eV  dr2=9.01e-5  M=0.000 μB ∫|m|=0.030 μB
SCF iter  16: F=-176131.746037 eV  dr2=7.53e-10  M=0.000 μB ∫|m|=0.000 μB
SCF converged after 16 iterations
Magnetization: 0.0000 μB (216.0000 up, 216.0000 down)
Absolute magnetization: 0.0001 μB (∫|ρ↑−ρ↓|, with the PAW one-centre terms)
E sigma→0 (E₀):  -176131.746037 eV

Our DFT code, spin-polarised r²SCAN, polymorph S2, seeded moments: opposed 1 (some lines and columns)
Crystal: 28 atoms, lattice volume = 1036.892 Å³
Starting moments: Σ|m| = 28 μB on 28 of 28 sites
SCF iter   1: F=-176112.934489 eV  dr2=2.95e1  M=0.000 μB ∫|m|=1.988 μB
SCF iter   2: F=-176126.792538 eV  dr2=8.56e0  M=0.000 μB ∫|m|=1.690 μB
SCF iter  10: F=-176131.745707 eV  dr2=1.27e-5  M=0.000 μB ∫|m|=0.095 μB
SCF iter  18: F=-176131.746037 eV  dr2=4.85e-11  M=0.000 μB ∫|m|=0.000 μB
SCF converged after 18 iterations
Magnetization: 0.0000 μB (216.0000 up, 216.0000 down)
Absolute magnetization: 0.0001 μB (∫|ρ↑−ρ↓|, with the PAW one-centre terms)
E sigma→0 (E₀):  -176131.746037 eV

Our DFT code, spin-polarised r²SCAN, polymorph S2, seeded moments: opposed 2 (some lines and columns)
Crystal: 28 atoms, lattice volume = 1036.892 Å³
Starting moments: Σ|m| = 28 μB on 28 of 28 sites
SCF iter   1: F=-176112.929611 eV  dr2=2.95e1  M=0.000 μB ∫|m|=1.711 μB
SCF iter   2: F=-176126.792723 eV  dr2=8.58e0  M=0.000 μB ∫|m|=1.436 μB
SCF iter  10: F=-176131.745808 eV  dr2=1.09e-5  M=0.000 μB ∫|m|=0.074 μB
SCF iter  18: F=-176131.746037 eV  dr2=3.66e-11  M=0.000 μB ∫|m|=0.000 μB
SCF converged after 18 iterations
Magnetization: 0.0000 μB (216.0000 up, 216.0000 down)
Absolute magnetization: 0.0001 μB (∫|ρ↑−ρ↓|, with the PAW one-centre terms)
E sigma→0 (E₀):  -176131.746037 eV

Our DFT code, spin-polarised r²SCAN, polymorph S3, seeded moments: parallel (some lines and columns)
Crystal: 28 atoms, lattice volume = 1035.375 Å³
Starting moments: Σ|m| = 28 μB on 28 of 28 sites
SCF iter   1: F=-176113.146186 eV  dr2=2.94e1  M=0.000 μB ∫|m|=1.059 μB
SCF iter   2: F=-176126.772668 eV  dr2=8.70e0  M=0.000 μB ∫|m|=0.857 μB
SCF iter   9: F=-176131.739025 eV  dr2=8.89e-5  M=0.000 μB ∫|m|=0.030 μB
SCF iter  16: F=-176131.739085 eV  dr2=6.88e-10  M=0.000 μB ∫|m|=0.000 μB
SCF converged after 16 iterations
Magnetization: 0.0000 μB (216.0000 up, 216.0000 down)
Absolute magnetization: 0.0001 μB (∫|ρ↑−ρ↓|, with the PAW one-centre terms)
E sigma→0 (E₀):  -176131.739085 eV

Our DFT code, spin-polarised r²SCAN, polymorph S3, seeded moments: opposed 1 (some lines and columns)
Crystal: 28 atoms, lattice volume = 1035.375 Å³
Starting moments: Σ|m| = 28 μB on 28 of 28 sites
SCF iter   1: F=-176112.769762 eV  dr2=2.97e1  M=0.000 μB ∫|m|=1.990 μB
SCF iter   2: F=-176126.753974 eV  dr2=8.60e0  M=0.000 μB ∫|m|=1.690 μB
SCF iter  10: F=-176131.738774 eV  dr2=1.31e-5  M=0.000 μB ∫|m|=0.092 μB
SCF iter  18: F=-176131.739085 eV  dr2=4.11e-11  M=0.000 μB ∫|m|=0.000 μB
SCF converged after 18 iterations
Magnetization: 0.0000 μB (216.0000 up, 216.0000 down)
Absolute magnetization: 0.0001 μB (∫|ρ↑−ρ↓|, with the PAW one-centre terms)
E sigma→0 (E₀):  -176131.739085 eV

Our DFT code, spin-polarised r²SCAN, polymorph S3, seeded moments: opposed 2 (some lines and columns)
Crystal: 28 atoms, lattice volume = 1035.375 Å³
Starting moments: Σ|m| = 28 μB on 28 of 28 sites
SCF iter   1: F=-176112.783154 eV  dr2=2.97e1  M=0.000 μB ∫|m|=1.770 μB
SCF iter   2: F=-176126.756330 eV  dr2=8.61e0  M=0.000 μB ∫|m|=1.509 μB
SCF iter  10: F=-176131.738764 eV  dr2=1.30e-5  M=0.000 μB ∫|m|=0.091 μB
SCF iter  18: F=-176131.739085 eV  dr2=4.22e-11  M=0.000 μB ∫|m|=0.000 μB
SCF converged after 18 iterations
Magnetization: 0.0000 μB (216.0000 up, 216.0000 down)
Absolute magnetization: 0.0001 μB (∫|ρ↑−ρ↓|, with the PAW one-centre terms)
E sigma→0 (E₀):  -176131.739085 eV

Our DFT code, spin-polarised r²SCAN, polymorph S4, seeded moments: parallel (some lines and columns)
Crystal: 28 atoms, lattice volume = 1038.806 Å³
Starting moments: Σ|m| = 28 μB on 28 of 28 sites
SCF iter   1: F=-176113.275751 eV  dr2=2.92e1  M=0.000 μB ∫|m|=1.053 μB
SCF iter   2: F=-176126.860166 eV  dr2=8.60e0  M=0.000 μB ∫|m|=0.858 μB
SCF iter   9: F=-176131.750952 eV  dr2=9.41e-5  M=0.000 μB ∫|m|=0.030 μB
SCF iter  16: F=-176131.751013 eV  dr2=7.37e-10  M=0.000 μB ∫|m|=0.000 μB
SCF converged after 16 iterations
Magnetization: 0.0000 μB (216.0000 up, 216.0000 down)
Absolute magnetization: 0.0001 μB (∫|ρ↑−ρ↓|, with the PAW one-centre terms)
E sigma→0 (E₀):  -176131.751013 eV

Our DFT code, spin-polarised r²SCAN, polymorph S4, seeded moments: opposed 1 (some lines and columns)
Crystal: 28 atoms, lattice volume = 1038.806 Å³
Starting moments: Σ|m| = 28 μB on 28 of 28 sites
SCF iter   1: F=-176112.984431 eV  dr2=2.94e1  M=0.000 μB ∫|m|=2.076 μB
SCF iter   2: F=-176126.825070 eV  dr2=8.52e0  M=0.000 μB ∫|m|=1.751 μB
SCF iter  10: F=-176131.750652 eV  dr2=1.46e-5  M=0.000 μB ∫|m|=0.100 μB
SCF iter  18: F=-176131.751013 eV  dr2=5.42e-11  M=0.000 μB ∫|m|=0.000 μB
SCF converged after 18 iterations
Magnetization: 0.0000 μB (216.0000 up, 216.0000 down)
Absolute magnetization: 0.0001 μB (∫|ρ↑−ρ↓|, with the PAW one-centre terms)
E sigma→0 (E₀):  -176131.751013 eV

Our DFT code, spin-polarised r²SCAN, polymorph S4, seeded moments: opposed 2 (some lines and columns)
Crystal: 28 atoms, lattice volume = 1038.806 Å³
Starting moments: Σ|m| = 28 μB on 28 of 28 sites
SCF iter   1: F=-176112.983546 eV  dr2=2.94e1  M=0.000 μB ∫|m|=1.826 μB
SCF iter   2: F=-176126.827163 eV  dr2=8.53e0  M=0.000 μB ∫|m|=1.539 μB
SCF iter  10: F=-176131.750683 eV  dr2=1.33e-5  M=0.000 μB ∫|m|=0.090 μB
SCF iter  18: F=-176131.751013 eV  dr2=4.70e-11  M=0.000 μB ∫|m|=0.000 μB
SCF converged after 18 iterations
Magnetization: 0.0000 μB (216.0000 up, 216.0000 down)
Absolute magnetization: 0.0001 μB (∫|ρ↑−ρ↓|, with the PAW one-centre terms)
E sigma→0 (E₀):  -176131.751013 eV

Our DFT code, spin-polarised r²SCAN, polymorph S5, seeded moments: parallel (some lines and columns)
Crystal: 28 atoms, lattice volume = 1039.210 Å³
Starting moments: Σ|m| = 28 μB on 28 of 28 sites
SCF iter   1: F=-176113.318693 eV  dr2=2.92e1  M=0.000 μB ∫|m|=1.051 μB
SCF iter   2: F=-176126.866905 eV  dr2=8.59e0  M=0.000 μB ∫|m|=0.858 μB
SCF iter   9: F=-176131.747580 eV  dr2=9.40e-5  M=0.000 μB ∫|m|=0.030 μB
SCF iter  16: F=-176131.747642 eV  dr2=7.43e-10  M=0.000 μB ∫|m|=0.000 μB
SCF converged after 16 iterations
Magnetization: 0.0000 μB (216.0000 up, 216.0000 down)
Absolute magnetization: 0.0001 μB (∫|ρ↑−ρ↓|, with the PAW one-centre terms)
E sigma→0 (E₀):  -176131.747642 eV

Our DFT code, spin-polarised r²SCAN, polymorph S5, seeded moments: opposed 1 (some lines and columns)
Crystal: 28 atoms, lattice volume = 1039.210 Å³
Starting moments: Σ|m| = 28 μB on 28 of 28 sites
SCF iter   1: F=-176113.023452 eV  dr2=2.94e1  M=0.000 μB ∫|m|=1.988 μB
SCF iter   2: F=-176126.836225 eV  dr2=8.50e0  M=0.000 μB ∫|m|=1.689 μB
SCF iter  10: F=-176131.747314 eV  dr2=1.36e-5  M=0.000 μB ∫|m|=0.094 μB
SCF iter  18: F=-176131.747642 eV  dr2=4.69e-11  M=0.000 μB ∫|m|=0.000 μB
SCF converged after 18 iterations
Magnetization: 0.0000 μB (216.0000 up, 216.0000 down)
Absolute magnetization: 0.0001 μB (∫|ρ↑−ρ↓|, with the PAW one-centre terms)
E sigma→0 (E₀):  -176131.747642 eV

Our DFT code, spin-polarised r²SCAN, polymorph S5, seeded moments: opposed 2 (some lines and columns)
Crystal: 28 atoms, lattice volume = 1039.210 Å³
Starting moments: Σ|m| = 28 μB on 28 of 28 sites
SCF iter   1: F=-176113.045532 eV  dr2=2.94e1  M=0.000 μB ∫|m|=1.723 μB
SCF iter   2: F=-176126.840504 eV  dr2=8.51e0  M=0.000 μB ∫|m|=1.459 μB
SCF iter  10: F=-176131.747383 eV  dr2=1.22e-5  M=0.000 μB ∫|m|=0.079 μB
SCF iter  18: F=-176131.747642 eV  dr2=5.78e-11  M=0.000 μB ∫|m|=0.000 μB
SCF converged after 18 iterations
Magnetization: 0.0000 μB (216.0000 up, 216.0000 down)
Absolute magnetization: 0.0001 μB (∫|ρ↑−ρ↓|, with the PAW one-centre terms)
E sigma→0 (E₀):  -176131.747642 eV

Our DFT code, spin-polarised r²SCAN, polymorph S6, seeded moments: parallel (some lines and columns)
Crystal: 28 atoms, lattice volume = 1038.740 Å³
Starting moments: Σ|m| = 28 μB on 28 of 28 sites
SCF iter   1: F=-176106.157830 eV  dr2=3.88e1  M=0.000 μB ∫|m|=1.053 μB
SCF iter   2: F=-176124.938615 eV  dr2=1.12e1  M=0.000 μB ∫|m|=0.858 μB
SCF iter   9: F=-176131.765861 eV  dr2=6.55e-5  M=0.000 μB ∫|m|=0.030 μB
SCF iter  16: F=-176131.765915 eV  dr2=5.48e-10  M=0.000 μB ∫|m|=0.000 μB
SCF converged after 16 iterations
Magnetization: 0.0000 μB (216.0000 up, 216.0000 down)
Absolute magnetization: 0.0001 μB (∫|ρ↑−ρ↓|, with the PAW one-centre terms)
E sigma→0 (E₀):  -176131.765915 eV

Our DFT code, spin-polarised r²SCAN, polymorph S6, seeded moments: opposed 1 (some lines and columns)
Crystal: 28 atoms, lattice volume = 1038.740 Å³
Starting moments: Σ|m| = 28 μB on 28 of 28 sites
SCF iter   1: F=-176105.739019 eV  dr2=3.91e1  M=0.000 μB ∫|m|=2.057 μB
SCF iter   2: F=-176125.000308 eV  dr2=1.10e1  M=0.000 μB ∫|m|=1.695 μB
SCF iter  10: F=-176131.765654 eV  dr2=1.26e-5  M=0.000 μB ∫|m|=0.084 μB
SCF iter  18: F=-176131.765915 eV  dr2=4.41e-11  M=0.000 μB ∫|m|=0.000 μB
SCF converged after 18 iterations
Magnetization: 0.0000 μB (216.0000 up, 216.0000 down)
Absolute magnetization: 0.0001 μB (∫|ρ↑−ρ↓|, with the PAW one-centre terms)
E sigma→0 (E₀):  -176131.765915 eV

Our DFT code, spin-polarised r²SCAN, polymorph S6, seeded moments: opposed 2 (some lines and columns)
Crystal: 28 atoms, lattice volume = 1038.740 Å³
Starting moments: Σ|m| = 28 μB on 28 of 28 sites
SCF iter   1: F=-176105.748337 eV  dr2=3.91e1  M=0.000 μB ∫|m|=1.850 μB
SCF iter   2: F=-176125.011072 eV  dr2=1.10e1  M=0.000 μB ∫|m|=1.537 μB
SCF iter  10: F=-176131.765643 eV  dr2=1.24e-5  M=0.000 μB ∫|m|=0.082 μB
SCF iter  18: F=-176131.765915 eV  dr2=4.55e-11  M=0.000 μB ∫|m|=0.000 μB
SCF converged after 18 iterations
Magnetization: 0.0000 μB (216.0000 up, 216.0000 down)
Absolute magnetization: 0.0001 μB (∫|ρ↑−ρ↓|, with the PAW one-centre terms)
E sigma→0 (E₀):  -176131.765915 eV

Our DFT code, spin-polarised r²SCAN, polymorph S8, seeded moments: parallel (some lines and columns)
Crystal: 28 atoms, lattice volume = 1041.472 Å³
Starting moments: Σ|m| = 28 μB on 28 of 28 sites
SCF iter   1: F=-176113.447453 eV  dr2=2.90e1  M=0.000 μB ∫|m|=1.057 μB
SCF iter   2: F=-176126.914160 eV  dr2=8.53e0  M=0.000 μB ∫|m|=0.858 μB
SCF iter   9: F=-176131.749822 eV  dr2=9.94e-5  M=0.000 μB ∫|m|=0.029 μB
SCF iter  16: F=-176131.749884 eV  dr2=8.16e-10  M=0.000 μB ∫|m|=0.000 μB
SCF converged after 16 iterations
Magnetization: 0.0000 μB (216.0000 up, 216.0000 down)
Absolute magnetization: 0.0001 μB (∫|ρ↑−ρ↓|, with the PAW one-centre terms)
E sigma→0 (E₀):  -176131.749884 eV

Our DFT code, spin-polarised r²SCAN, polymorph S8, seeded moments: opposed 1 (some lines and columns)
Crystal: 28 atoms, lattice volume = 1041.472 Å³
Starting moments: Σ|m| = 28 μB on 28 of 28 sites
SCF iter   1: F=-176113.187061 eV  dr2=2.92e1  M=0.000 μB ∫|m|=1.985 μB
SCF iter   2: F=-176126.892194 eV  dr2=8.44e0  M=0.000 μB ∫|m|=1.688 μB
SCF iter  10: F=-176131.749551 eV  dr2=1.36e-5  M=0.000 μB ∫|m|=0.095 μB
SCF iter  18: F=-176131.749884 eV  dr2=4.97e-11  M=0.000 μB ∫|m|=0.000 μB
SCF converged after 18 iterations
Magnetization: 0.0000 μB (216.0000 up, 216.0000 down)
Absolute magnetization: 0.0001 μB (∫|ρ↑−ρ↓|, with the PAW one-centre terms)
E sigma→0 (E₀):  -176131.749884 eV

Our DFT code, spin-polarised r²SCAN, polymorph S8, seeded moments: opposed 2 (some lines and columns)
Crystal: 28 atoms, lattice volume = 1041.472 Å³
Starting moments: Σ|m| = 28 μB on 28 of 28 sites
SCF iter   1: F=-176113.177642 eV  dr2=2.92e1  M=0.000 μB ∫|m|=1.800 μB
SCF iter   2: F=-176126.907520 eV  dr2=8.43e0  M=0.000 μB ∫|m|=1.535 μB
SCF iter  10: F=-176131.749539 eV  dr2=1.27e-5  M=0.000 μB ∫|m|=0.095 μB
SCF iter  18: F=-176131.749884 eV  dr2=4.91e-11  M=0.000 μB ∫|m|=0.000 μB
SCF converged after 18 iterations
Magnetization: 0.0000 μB (216.0000 up, 216.0000 down)
Absolute magnetization: 0.0001 μB (∫|ρ↑−ρ↓|, with the PAW one-centre terms)
E sigma→0 (E₀):  -176131.749884 eV

Our DFT code, spin-polarised r²SCAN, polymorph S9, seeded moments: parallel (some lines and columns)
Crystal: 28 atoms, lattice volume = 1038.504 Å³
Starting moments: Σ|m| = 28 μB on 28 of 28 sites
SCF iter   1: F=-176113.386274 eV  dr2=2.91e1  M=0.000 μB ∫|m|=1.058 μB
SCF iter   2: F=-176126.834757 eV  dr2=8.63e0  M=0.000 μB ∫|m|=0.858 μB
SCF iter   9: F=-176131.747621 eV  dr2=9.38e-5  M=0.000 μB ∫|m|=0.030 μB
SCF iter  16: F=-176131.747685 eV  dr2=7.39e-10  M=0.000 μB ∫|m|=0.000 μB
SCF converged after 16 iterations
Magnetization: 0.0000 μB (216.0000 up, 216.0000 down)
Absolute magnetization: 0.0001 μB (∫|ρ↑−ρ↓|, with the PAW one-centre terms)
E sigma→0 (E₀):  -176131.747685 eV

Our DFT code, spin-polarised r²SCAN, polymorph S9, seeded moments: opposed 1 (some lines and columns)
Crystal: 28 atoms, lattice volume = 1038.504 Å³
Starting moments: Σ|m| = 28 μB on 28 of 28 sites
SCF iter   1: F=-176113.045713 eV  dr2=2.93e1  M=0.000 μB ∫|m|=2.074 μB
SCF iter   2: F=-176126.807228 eV  dr2=8.54e0  M=0.000 μB ∫|m|=1.752 μB
SCF iter  10: F=-176131.747312 eV  dr2=1.44e-5  M=0.000 μB ∫|m|=0.102 μB
SCF iter  18: F=-176131.747685 eV  dr2=5.45e-11  M=0.000 μB ∫|m|=0.000 μB
SCF converged after 18 iterations
Magnetization: 0.0000 μB (216.0000 up, 216.0000 down)
Absolute magnetization: 0.0001 μB (∫|ρ↑−ρ↓|, with the PAW one-centre terms)
E sigma→0 (E₀):  -176131.747685 eV

Our DFT code, spin-polarised r²SCAN, polymorph S9, seeded moments: opposed 2 (some lines and columns)
Crystal: 28 atoms, lattice volume = 1038.504 Å³
Starting moments: Σ|m| = 28 μB on 28 of 28 sites
SCF iter   1: F=-176113.039313 eV  dr2=2.94e1  M=0.000 μB ∫|m|=1.799 μB
SCF iter   2: F=-176126.824525 eV  dr2=8.53e0  M=0.000 μB ∫|m|=1.532 μB
SCF iter  10: F=-176131.747369 eV  dr2=1.28e-5  M=0.000 μB ∫|m|=0.092 μB
SCF iter  18: F=-176131.747685 eV  dr2=6.05e-11  M=0.000 μB ∫|m|=0.000 μB
SCF converged after 18 iterations
Magnetization: 0.0000 μB (216.0000 up, 216.0000 down)
Absolute magnetization: 0.0001 μB (∫|ρ↑−ρ↓|, with the PAW one-centre terms)
E sigma→0 (E₀):  -176131.747685 eV
